# Tests for magnetic moments: Na9CaCu9Hg6Pd2Br36

The nominal charges in Na9CaCu9Hg6Pd2Br36 are Na +1, Ca +2, Cu +1, Hg +2, Pd +2 and Br -1.

Our DFT code, spin-polarised r²SCAN+U with U in eV of Pd 4.84, polymorph S15, seeded moments: free atoms (some lines and columns)
Crystal: 63 atoms, lattice volume = 1717.317 Å³
Starting moments: Σ|m| = 4 μB on 2 of 63 sites
SCF iter   1: F=-272004.273552 eV  dr2=4.96e2  M=5.249 μB ∫|m|=5.918 μB
SCF iter   2: F=-272401.955649 eV  dr2=5.81e1  M=0.088 μB ∫|m|=1.261 μB
SCF iter  21: F=-272435.294397 eV  dr2=2.60e-3  M=0.000 μB ∫|m|=0.768 μB
SCF iter  40: F=-272435.304699 eV  dr2=7.53e-8  M=0.000 μB ∫|m|=0.233 μB
SCF converged after 40 iterations
Magnetization: 0.0001 μB (335.0001 up, 334.9999 down)
Absolute magnetization: 0.2301 μB (∫|ρ↑−ρ↓|, with the PAW one-centre terms)
E sigma→0 (E₀):  -272435.304558 eV

Our DFT code, spin-polarised r²SCAN+U with U in eV of Pd 4.84, polymorph S15, seeded moments: nominal charges (some lines and columns)
Crystal: 63 atoms, lattice volume = 1717.317 Å³
Starting moments: Σ|m| = 3.8 μB on 2 of 63 sites
SCF iter   1: dr2=2.58e2  M=2.014 μB ∫|m|=3.796 μB
SCF iter   2: dr2=8.30e1  M=4.000 μB ∫|m|=4.056 μB
SCF iter  34: F=-272435.299905 eV  dr2=1.11e-2  M=0.000 μB ∫|m|=0.708 μB
SCF iter  66: F=-272435.304695 eV  dr2=2.31e-7  M=0.000 μB ∫|m|=0.242 μB
SCF converged after 66 iterations
Magnetization: 0.0001 μB (335.0001 up, 334.9999 down)
Absolute magnetization: 0.2386 μB (∫|ρ↑−ρ↓|, with the PAW one-centre terms)
E sigma→0 (E₀):  -272435.304535 eV

Our DFT code, spin-polarised r²SCAN+U with U in eV of Pd 4.84, polymorph S15, a start without moments: last state (some lines and columns)
Crystal: 63 atoms, lattice volume = 1717.317 Å³
SCF iter   1: dr2=1.03e2  M=0.000 μB ∫|m|=0.000 μB
SCF iter   2: dr2=2.46e1  M=0.000 μB ∫|m|=0.000 μB
SCF iter   8: dr2=2.84e-2  M=0.000 μB ∫|m|=0.000 μB
SCF iter  15: F=-272435.304712 eV  dr2=2.53e-5  M=0.000 μB ∫|m|=0.000 μB
SCF converged after 15 iterations
Magnetization: 0.0000 μB (335.0000 up, 335.0000 down)
Absolute magnetization: 0.0003 μB (∫|ρ↑−ρ↓|, with the PAW one-centre terms)
E sigma→0 (E₀):  -272435.304695 eV

Our DFT code, spin-polarised r²SCAN+U with U in eV of Pd 4.59, polymorph S89, seeded moments: free atoms (some lines and columns)
Crystal: 63 atoms, lattice volume = 1730.630 Å³
Starting moments: Σ|m| = 4 μB on 2 of 63 sites
SCF iter   1: F=-271818.048600 eV  dr2=7.00e2  M=7.974 μB ∫|m|=8.310 μB
SCF iter   2: F=-272341.661256 eV  dr2=1.25e2  M=0.708 μB ∫|m|=1.075 μB
SCF iter  19: F=-272435.337678 eV  dr2=2.30e-5  M=0.000 μB ∫|m|=0.192 μB
SCF iter  36: F=-272435.338761 eV  dr2=5.72e-10  M=-0.000 μB ∫|m|=0.000 μB
SCF converged after 36 iterations
Magnetization: -0.0000 μB (335.0000 up, 335.0000 down)
Absolute magnetization: 0.0001 μB (∫|ρ↑−ρ↓|, with the PAW one-centre terms)
E sigma→0 (E₀):  -272435.338761 eV

Our DFT code, spin-polarised r²SCAN+U with U in eV of Pd 4.59, polymorph S89, seeded moments: nominal charges (some lines and columns)
Crystal: 63 atoms, lattice volume = 1730.630 Å³
Starting moments: Σ|m| = 3.8 μB on 2 of 63 sites
SCF iter   1: dr2=5.38e2  M=5.432 μB ∫|m|=6.714 μB
SCF iter   2: dr2=6.27e1  M=3.750 μB ∫|m|=3.844 μB
SCF iter  28: F=-272434.480483 eV  dr2=1.19e0  M=0.000 μB ∫|m|=0.959 μB
SCF iter  55: F=-272435.338761 eV  dr2=2.21e-9  M=0.000 μB ∫|m|=0.000 μB
SCF converged after 55 iterations
Magnetization: 0.0000 μB (335.0000 up, 335.0000 down)
Absolute magnetization: 0.0002 μB (∫|ρ↑−ρ↓|, with the PAW one-centre terms)
E sigma→0 (E₀):  -272435.338761 eV

Our DFT code, spin-polarised r²SCAN+U with U in eV of Pd 4.59, polymorph S89, a start without moments: last state (some lines and columns)
Crystal: 63 atoms, lattice volume = 1730.630 Å³
SCF iter   1: dr2=1.14e2  M=0.000 μB ∫|m|=0.000 μB
SCF iter   2: dr2=2.59e1  M=0.000 μB ∫|m|=0.000 μB
SCF iter   8: dr2=2.41e-2  M=-0.000 μB ∫|m|=0.000 μB
SCF iter  14: F=-272435.338731 eV  dr2=5.25e-5  M=-0.000 μB ∫|m|=0.000 μB
SCF converged after 14 iterations
Magnetization: -0.0000 μB (335.0000 up, 335.0000 down)
Absolute magnetization: 0.0001 μB (∫|ρ↑−ρ↓|, with the PAW one-centre terms)
E sigma→0 (E₀):  -272435.338731 eV

Our DFT code, spin-polarised r²SCAN+U with U in eV of Pd 4.72, polymorph F2 (state F2-1), seeded moments: free atoms (some lines and columns)
Crystal: 63 atoms, lattice volume = 1714.065 Å³
Starting moments: Σ|m| = 4 μB on 2 of 63 sites
SCF iter   1: F=-271946.636529 eV  dr2=5.55e2  M=6.000 μB ∫|m|=6.468 μB
SCF iter   2: F=-272366.816277 eV  dr2=9.36e1  M=1.436 μB ∫|m|=1.586 μB
SCF iter  20: F=-272435.389021 eV  dr2=4.88e-5  M=0.000 μB ∫|m|=0.201 μB
SCF iter  39: F=-272435.390147 eV  dr2=4.43e-10  M=0.000 μB ∫|m|=0.000 μB
SCF converged after 39 iterations
Magnetization: 0.0000 μB (335.0000 up, 335.0000 down)
Absolute magnetization: 0.0003 μB (∫|ρ↑−ρ↓|, with the PAW one-centre terms)
E sigma→0 (E₀):  -272435.390147 eV

Our DFT code, spin-polarised r²SCAN+U with U in eV of Pd 4.72, polymorph F2 (state F2-1), seeded moments: nominal charges (some lines and columns)
Crystal: 63 atoms, lattice volume = 1714.065 Å³
Starting moments: Σ|m| = 3.8 μB on 2 of 63 sites
SCF iter   1: dr2=2.51e2  M=2.079 μB ∫|m|=3.782 μB
SCF iter   2: dr2=8.01e1  M=4.000 μB ∫|m|=4.053 μB
SCF iter  28: F=-272435.386086 eV  dr2=5.22e-4  M=0.000 μB ∫|m|=0.376 μB
SCF iter  54: F=-272435.390147 eV  dr2=1.76e-10  M=0.000 μB ∫|m|=0.000 μB
SCF converged after 54 iterations
Magnetization: 0.0000 μB (335.0000 up, 335.0000 down)
Absolute magnetization: 0.0002 μB (∫|ρ↑−ρ↓|, with the PAW one-centre terms)
E sigma→0 (E₀):  -272435.390147 eV

Our DFT code, spin-polarised r²SCAN+U with U in eV of Pd 4.72, polymorph F2 (state F2-1), a start without moments: last state (some lines and columns)
Crystal: 63 atoms, lattice volume = 1714.065 Å³
SCF iter   1: dr2=9.88e1  M=0.000 μB ∫|m|=0.000 μB
SCF iter   2: dr2=2.35e1  M=0.000 μB ∫|m|=0.000 μB
SCF iter   8: dr2=4.94e-2  M=0.000 μB ∫|m|=0.000 μB
SCF iter  15: F=-272435.390145 eV  dr2=4.01e-6  M=0.000 μB ∫|m|=0.000 μB
SCF converged after 15 iterations
Magnetization: 0.0000 μB (335.0000 up, 335.0000 down)
Absolute magnetization: 0.0000 μB (∫|ρ↑−ρ↓|)
E sigma→0 (E₀):  -272435.390145 eV

Our DFT code, spin-polarised r²SCAN+U with U in eV of Pd 4.6, polymorph F3 (state F3-1), seeded moments: free atoms (some lines and columns)
Crystal: 63 atoms, lattice volume = 1728.567 Å³
Starting moments: Σ|m| = 4 μB on 2 of 63 sites
SCF iter   1: F=-271944.009237 eV  dr2=5.60e2  M=5.968 μB ∫|m|=6.425 μB
SCF iter   2: F=-272356.250767 eV  dr2=1.06e2  M=1.103 μB ∫|m|=1.426 μB
SCF iter  18: F=-272435.376533 eV  dr2=1.02e-4  M=0.000 μB ∫|m|=0.164 μB
SCF iter  35: F=-272435.377517 eV  dr2=2.11e-10  M=0.000 μB ∫|m|=0.000 μB
SCF converged after 35 iterations
Magnetization: 0.0000 μB (335.0000 up, 335.0000 down)
Absolute magnetization: 0.0001 μB (∫|ρ↑−ρ↓|, with the PAW one-centre terms)
E sigma→0 (E₀):  -272435.377517 eV

Our DFT code, spin-polarised r²SCAN+U with U in eV of Pd 4.6, polymorph F3 (state F3-1), seeded moments: nominal charges (some lines and columns)
Crystal: 63 atoms, lattice volume = 1728.567 Å³
Starting moments: Σ|m| = 3.8 μB on 2 of 63 sites
SCF iter   1: dr2=2.56e2  M=2.007 μB ∫|m|=3.690 μB
SCF iter   2: dr2=8.63e1  M=4.000 μB ∫|m|=4.055 μB
SCF iter  29: F=-272435.361340 eV  dr2=2.31e-3  M=0.002 μB ∫|m|=0.665 μB
SCF iter  56: F=-272435.377517 eV  dr2=4.43e-10  M=0.000 μB ∫|m|=0.000 μB
SCF converged after 56 iterations
Magnetization: 0.0000 μB (335.0000 up, 335.0000 down)
Absolute magnetization: 0.0002 μB (∫|ρ↑−ρ↓|, with the PAW one-centre terms)
E sigma→0 (E₀):  -272435.377517 eV

Our DFT code, spin-polarised r²SCAN+U with U in eV of Pd 4.6, polymorph F3 (state F3-1), a start without moments: last state (some lines and columns)
Crystal: 63 atoms, lattice volume = 1728.567 Å³
SCF iter   1: dr2=9.57e1  M=0.000 μB ∫|m|=0.000 μB
SCF iter   2: dr2=2.28e1  M=0.000 μB ∫|m|=0.000 μB
SCF iter   8: dr2=1.56e-2  M=-0.000 μB ∫|m|=0.000 μB
SCF iter  14: F=-272435.377488 eV  dr2=4.61e-5  M=-0.000 μB ∫|m|=0.000 μB
SCF converged after 14 iterations
Magnetization: -0.0000 μB (335.0000 up, 335.0000 down)
Absolute magnetization: 0.0000 μB (∫|ρ↑−ρ↓|, with the PAW one-centre terms)
E sigma→0 (E₀):  -272435.377488 eV

Our DFT code, spin-polarised r²SCAN+U with U in eV of Pd 4.87, polymorph S10, seeded moments: free atoms (some lines and columns)
Crystal: 63 atoms, lattice volume = 1731.654 Å³
Starting moments: Σ|m| = 4 μB on 2 of 63 sites
SCF iter   1: F=-272024.898070 eV  dr2=4.77e2  M=4.782 μB ∫|m|=5.631 μB
SCF iter   2: F=-272398.331808 eV  dr2=6.32e1  M=0.192 μB ∫|m|=1.231 μB
SCF iter  29: F=-272435.160007 eV  dr2=2.34e-6  M=0.001 μB ∫|m|=0.237 μB
SCF iter  56: F=-272435.160451 eV  dr2=7.53e-9  M=0.000 μB ∫|m|=0.001 μB
SCF converged after 56 iterations
Magnetization: 0.0000 μB (335.0000 up, 335.0000 down)
Absolute magnetization: 0.0010 μB (∫|ρ↑−ρ↓|, with the PAW one-centre terms)
E sigma→0 (E₀):  -272435.160428 eV

Our DFT code, spin-polarised r²SCAN+U with U in eV of Pd 4.87, polymorph S10, seeded moments: nominal charges (some lines and columns)
Crystal: 63 atoms, lattice volume = 1731.654 Å³
Starting moments: Σ|m| = 3.8 μB on 2 of 63 sites
SCF iter   1: dr2=2.68e2  M=2.074 μB ∫|m|=3.814 μB
SCF iter   2: dr2=3.77e1  M=4.000 μB ∫|m|=4.081 μB
SCF iter  40: F=-272435.139820 eV  dr2=7.96e-3  M=0.000 μB ∫|m|=1.042 μB
SCF iter  78: F=-272435.160451 eV  dr2=8.06e-10  M=-0.000 μB ∫|m|=0.001 μB
SCF converged after 78 iterations
Magnetization: -0.0000 μB (335.0000 up, 335.0000 down)
Absolute magnetization: 0.0011 μB (∫|ρ↑−ρ↓|, with the PAW one-centre terms)
E sigma→0 (E₀):  -272435.160428 eV

Our DFT code, spin-polarised r²SCAN+U with U in eV of Pd 4.87, polymorph S10, a start without moments: last state (some lines and columns)
Crystal: 63 atoms, lattice volume = 1731.654 Å³
SCF iter   1: dr2=9.85e1  M=0.000 μB ∫|m|=0.000 μB
SCF iter   2: dr2=2.51e1  M=0.000 μB ∫|m|=0.000 μB
SCF iter   8: dr2=4.50e-2  M=-0.000 μB ∫|m|=0.000 μB
SCF iter  15: F=-272435.160448 eV  dr2=1.43e-5  M=-0.000 μB ∫|m|=0.000 μB
SCF converged after 15 iterations
Magnetization: -0.0000 μB (335.0000 up, 335.0000 down)
Absolute magnetization: 0.0001 μB (∫|ρ↑−ρ↓|, with the PAW one-centre terms)
E sigma→0 (E₀):  -272435.160423 eV

Our DFT code, spin-polarised r²SCAN+U with U in eV of Pd 5.8, polymorph S11, seeded moments: free atoms (some lines and columns)
Crystal: 63 atoms, lattice volume = 1701.519 Å³
Starting moments: Σ|m| = 4 μB on 2 of 63 sites
SCF iter   1: F=-272104.653306 eV  dr2=3.91e2  M=3.923 μB ∫|m|=4.857 μB
SCF iter   2: F=-272401.632476 eV  dr2=5.79e1  M=0.002 μB ∫|m|=1.388 μB
SCF iter  18: F=-272429.468213 eV  dr2=6.16e0  M=0.001 μB ∫|m|=1.864 μB
SCF iter  35: F=-272434.867651 eV  dr2=4.77e-6  M=0.484 μB ∫|m|=1.491 μB
SCF converged after 35 iterations
Magnetization: 0.4844 μB (335.2422 up, 334.7578 down)
Absolute magnetization: 1.4744 μB (∫|ρ↑−ρ↓|, with the PAW one-centre terms)
E sigma→0 (E₀):  -272434.857056 eV

Our DFT code, spin-polarised r²SCAN+U with U in eV of Pd 5.8, polymorph S11, seeded moments: nominal charges (some lines and columns)
Crystal: 63 atoms, lattice volume = 1701.519 Å³
Starting moments: Σ|m| = 3.8 μB on 2 of 63 sites
SCF iter   1: dr2=2.47e2  M=2.002 μB ∫|m|=4.008 μB
SCF iter   2: dr2=3.48e1  M=4.000 μB ∫|m|=4.079 μB
SCF iter  31: F=-272433.358908 eV  dr2=1.84e0  M=0.275 μB ∫|m|=1.935 μB
SCF iter  60: F=-272434.876024 eV  dr2=4.84e-7  M=0.000 μB ∫|m|=1.599 μB
SCF converged after 60 iterations
Magnetization: 0.0000 μB (335.0000 up, 335.0000 down)
Absolute magnetization: 1.5801 μB (∫|ρ↑−ρ↓|, with the PAW one-centre terms)
E sigma→0 (E₀):  -272434.868372 eV

Our DFT code, spin-polarised r²SCAN+U with U in eV of Pd 5.8, polymorph S11, seeded moments: last state (some lines and columns)
Crystal: 63 atoms, lattice volume = 1701.519 Å³
Starting moments: Σ|m| = 0.23 μB on 1 of 63 sites
SCF iter   1: dr2=1.56e2  M=0.000 μB ∫|m|=0.272 μB
SCF iter   2: dr2=3.68e1  M=0.000 μB ∫|m|=0.313 μB
SCF iter  26: F=-272434.870289 eV  dr2=5.21e-3  M=0.000 μB ∫|m|=1.276 μB
SCF iter  50: F=-272434.874056 eV  dr2=5.41e-6  M=0.000 μB ∫|m|=1.326 μB
SCF converged after 50 iterations
Magnetization: 0.0000 μB (335.0000 up, 335.0000 down)
Absolute magnetization: 1.3211 μB (∫|ρ↑−ρ↓|, with the PAW one-centre terms)
E sigma→0 (E₀):  -272434.866443 eV

Our DFT code, spin-polarised r²SCAN+U with U in eV of Pd 5.64, polymorph S12, seeded moments: free atoms (some lines and columns)
Crystal: 63 atoms, lattice volume = 1703.168 Å³
Starting moments: Σ|m| = 4 μB on 2 of 63 sites
SCF iter   1: F=-272201.436680 eV  dr2=2.88e2  M=2.794 μB ∫|m|=3.793 μB
SCF iter   2: F=-272410.328980 eV  dr2=4.17e1  M=0.607 μB ∫|m|=1.416 μB
SCF iter  17: F=-272434.928891 eV  dr2=5.14e-3  M=0.000 μB ∫|m|=1.471 μB
SCF iter  32: F=-272434.938309 eV  dr2=8.27e-6  M=0.000 μB ∫|m|=1.203 μB
SCF converged after 32 iterations
Magnetization: 0.0000 μB (335.0000 up, 335.0000 down)
Absolute magnetization: 1.1880 μB (∫|ρ↑−ρ↓|, with the PAW one-centre terms)
E sigma→0 (E₀):  -272434.931384 eV

Our DFT code, spin-polarised r²SCAN+U with U in eV of Pd 5.64, polymorph S12, seeded moments: nominal charges (some lines and columns)
Crystal: 63 atoms, lattice volume = 1703.168 Å³
Starting moments: Σ|m| = 3.8 μB on 2 of 63 sites
SCF iter   1: dr2=2.41e2  M=2.005 μB ∫|m|=3.918 μB
SCF iter   2: dr2=3.46e1  M=4.000 μB ∫|m|=4.063 μB
SCF iter  30: F=-272433.183612 eV  dr2=2.30e0  M=0.000 μB ∫|m|=1.972 μB
SCF iter  59: F=-272434.938313 eV  dr2=6.58e-7  M=0.000 μB ∫|m|=1.203 μB
SCF converged after 59 iterations
Magnetization: 0.0000 μB (335.0000 up, 335.0000 down)
Absolute magnetization: 1.1882 μB (∫|ρ↑−ρ↓|, with the PAW one-centre terms)
E sigma→0 (E₀):  -272434.931395 eV

Our DFT code, spin-polarised r²SCAN+U with U in eV of Pd 5.64, polymorph S12, seeded moments: last state (some lines and columns)
Crystal: 63 atoms, lattice volume = 1703.168 Å³
Starting moments: Σ|m| = 0.21 μB on 1 of 63 sites
SCF iter   1: dr2=1.53e2  M=0.000 μB ∫|m|=0.233 μB
SCF iter   2: dr2=3.60e1  M=0.000 μB ∫|m|=0.275 μB
SCF iter  17: F=-272434.178988 eV  dr2=9.14e-1  M=0.000 μB ∫|m|=1.227 μB
SCF iter  33: F=-272434.938316 eV  dr2=9.56e-8  M=0.000 μB ∫|m|=1.185 μB
SCF converged after 33 iterations
Magnetization: 0.0000 μB (335.0000 up, 335.0000 down)
Absolute magnetization: 1.1704 μB (∫|ρ↑−ρ↓|, with the PAW one-centre terms)
E sigma→0 (E₀):  -272434.931401 eV

Our DFT code, spin-polarised r²SCAN+U with U in eV of Pd 4.54, polymorph S57, seeded moments: free atoms (some lines and columns)
Crystal: 63 atoms, lattice volume = 1731.241 Å³
Starting moments: Σ|m| = 4 μB on 2 of 63 sites
SCF iter   1: F=-271788.603550 eV  dr2=7.39e2  M=8.000 μB ∫|m|=8.351 μB
SCF iter   2: F=-272328.436343 eV  dr2=1.40e2  M=0.367 μB ∫|m|=0.844 μB
SCF iter  18: F=-272435.327523 eV  dr2=6.73e-5  M=0.000 μB ∫|m|=0.094 μB
SCF iter  34: F=-272435.327941 eV  dr2=7.54e-10  M=0.000 μB ∫|m|=0.000 μB
SCF converged after 34 iterations
Magnetization: 0.0000 μB (335.0000 up, 335.0000 down)
Absolute magnetization: 0.0002 μB (∫|ρ↑−ρ↓|, with the PAW one-centre terms)
E sigma→0 (E₀):  -272435.327941 eV

Our DFT code, spin-polarised r²SCAN+U with U in eV of Pd 4.54, polymorph S57, seeded moments: nominal charges (some lines and columns)
Crystal: 63 atoms, lattice volume = 1731.241 Å³
Starting moments: Σ|m| = 3.8 μB on 2 of 63 sites
SCF iter   1: dr2=6.22e2  M=6.902 μB ∫|m|=7.794 μB
SCF iter   2: dr2=8.08e1  M=3.426 μB ∫|m|=3.970 μB
SCF iter  12: F=-272433.300770 eV  dr2=3.13e0  M=0.008 μB ∫|m|=2.100 μB
SCF iter  23: F=-272435.327941 eV  dr2=1.69e-9  M=0.000 μB ∫|m|=0.000 μB
SCF converged after 23 iterations
Magnetization: 0.0000 μB (335.0000 up, 335.0000 down)
Absolute magnetization: 0.0001 μB (∫|ρ↑−ρ↓|, with the PAW one-centre terms)
E sigma→0 (E₀):  -272435.327941 eV

Our DFT code, spin-polarised r²SCAN+U with U in eV of Pd 4.54, polymorph S57, a start without moments: last state (some lines and columns)
Crystal: 63 atoms, lattice volume = 1731.241 Å³
SCF iter   1: dr2=1.47e2  M=0.000 μB ∫|m|=0.000 μB
SCF iter   2: dr2=2.59e1  M=0.000 μB ∫|m|=0.000 μB
SCF iter   8: dr2=1.34e-2  M=0.000 μB ∫|m|=0.000 μB
SCF iter  14: F=-272435.327925 eV  dr2=3.09e-5  M=0.000 μB ∫|m|=0.000 μB
SCF converged after 14 iterations
Magnetization: 0.0000 μB (335.0000 up, 335.0000 down)
Absolute magnetization: 0.0001 μB (∫|ρ↑−ρ↓|, with the PAW one-centre terms)
E sigma→0 (E₀):  -272435.327925 eV

Our DFT code, spin-polarised r²SCAN+U with U in eV of Pd 5.66, polymorph S6, seeded moments: free atoms (some lines and columns)
Crystal: 63 atoms, lattice volume = 1700.999 Å³
Starting moments: Σ|m| = 4 μB on 2 of 63 sites
SCF iter   1: F=-272089.405837 eV  dr2=4.05e2  M=4.495 μB ∫|m|=5.092 μB
SCF iter   2: F=-272405.101852 eV  dr2=5.36e1  M=0.000 μB ∫|m|=1.394 μB
SCF iter  18: F=-272434.913889 eV  dr2=2.89e-3  M=0.000 μB ∫|m|=1.728 μB
SCF iter  34: F=-272434.923822 eV  dr2=1.08e-6  M=0.000 μB ∫|m|=1.281 μB
SCF converged after 34 iterations
Magnetization: 0.0000 μB (335.0000 up, 335.0000 down)
Absolute magnetization: 1.2665 μB (∫|ρ↑−ρ↓|, with the PAW one-centre terms)
E sigma→0 (E₀):  -272434.918652 eV

Our DFT code, spin-polarised r²SCAN+U with U in eV of Pd 5.66, polymorph S6, seeded moments: nominal charges (some lines and columns)
Crystal: 63 atoms, lattice volume = 1700.999 Å³
Starting moments: Σ|m| = 3.8 μB on 2 of 63 sites
SCF iter   1: dr2=2.51e2  M=2.000 μB ∫|m|=3.894 μB
SCF iter   2: dr2=3.45e1  M=4.000 μB ∫|m|=4.079 μB
SCF iter  28: F=-272434.499879 eV  dr2=4.89e-1  M=0.006 μB ∫|m|=1.755 μB
SCF iter  55: F=-272434.917145 eV  dr2=1.92e-6  M=0.204 μB ∫|m|=1.052 μB
SCF converged after 55 iterations
Magnetization: 0.2044 μB (335.1022 up, 334.8978 down)
Absolute magnetization: 1.0426 μB (∫|ρ↑−ρ↓|, with the PAW one-centre terms)
E sigma→0 (E₀):  -272434.911108 eV

Our DFT code, spin-polarised r²SCAN+U with U in eV of Pd 5.66, polymorph S6, seeded moments: last state (some lines and columns)
Crystal: 63 atoms, lattice volume = 1700.999 Å³
Starting moments: Σ|m| = 0.29 μB on 1 of 63 sites
SCF iter   1: dr2=1.57e2  M=0.000 μB ∫|m|=0.337 μB
SCF iter   2: dr2=3.57e1  M=0.000 μB ∫|m|=0.406 μB
SCF iter  21: F=-272434.732826 eV  dr2=2.39e-1  M=0.000 μB ∫|m|=1.075 μB
SCF iter  41: F=-272434.923830 eV  dr2=6.81e-7  M=0.000 μB ∫|m|=1.237 μB
SCF converged after 41 iterations
Magnetization: 0.0000 μB (335.0000 up, 335.0000 down)
Absolute magnetization: 1.2230 μB (∫|ρ↑−ρ↓|, with the PAW one-centre terms)
E sigma→0 (E₀):  -272434.918680 eV

Our DFT code, spin-polarised r²SCAN+U with U in eV of Pd 4.77, polymorph S7, seeded moments: free atoms (some lines and columns)
Crystal: 63 atoms, lattice volume = 1721.760 Å³
Starting moments: Σ|m| = 4 μB on 2 of 63 sites
SCF iter   1: F=-271936.237180 eV  dr2=5.67e2  M=6.000 μB ∫|m|=6.459 μB
SCF iter   2: F=-272404.953778 eV  dr2=5.36e1  M=0.045 μB ∫|m|=1.236 μB
SCF iter  21: F=-272435.233741 eV  dr2=2.29e-5  M=0.000 μB ∫|m|=0.094 μB
SCF iter  41: F=-272435.234011 eV  dr2=3.21e-10  M=-0.000 μB ∫|m|=0.000 μB
SCF converged after 41 iterations
Magnetization: -0.0000 μB (335.0000 up, 335.0000 down)
Absolute magnetization: 0.0005 μB (∫|ρ↑−ρ↓|, with the PAW one-centre terms)
E sigma→0 (E₀):  -272435.234011 eV

Our DFT code, spin-polarised r²SCAN+U with U in eV of Pd 4.77, polymorph S7, seeded moments: nominal charges (some lines and columns)
Crystal: 63 atoms, lattice volume = 1721.760 Å³
Starting moments: Σ|m| = 3.8 μB on 2 of 63 sites
SCF iter   1: dr2=2.51e2  M=2.095 μB ∫|m|=3.797 μB
SCF iter   2: dr2=3.43e1  M=4.000 μB ∫|m|=4.076 μB
SCF iter  26: F=-272435.227097 eV  dr2=7.57e-4  M=0.001 μB ∫|m|=0.540 μB
SCF iter  50: F=-272435.234011 eV  dr2=2.02e-10  M=0.000 μB ∫|m|=0.000 μB
SCF converged after 50 iterations
Magnetization: 0.0000 μB (335.0000 up, 335.0000 down)
Absolute magnetization: 0.0004 μB (∫|ρ↑−ρ↓|, with the PAW one-centre terms)
E sigma→0 (E₀):  -272435.234011 eV

Our DFT code, spin-polarised r²SCAN+U with U in eV of Pd 4.77, polymorph S7, a start without moments: last state (some lines and columns)
Crystal: 63 atoms, lattice volume = 1721.760 Å³
SCF iter   1: dr2=9.56e1  M=0.000 μB ∫|m|=0.000 μB
SCF iter   2: dr2=2.41e1  M=0.000 μB ∫|m|=0.000 μB
SCF iter   8: dr2=3.81e-2  M=-0.000 μB ∫|m|=0.000 μB
SCF iter  15: F=-272435.234005 eV  dr2=1.19e-5  M=-0.000 μB ∫|m|=0.000 μB
SCF converged after 15 iterations
Magnetization: -0.0000 μB (335.0000 up, 335.0000 down)
Absolute magnetization: 0.0001 μB (∫|ρ↑−ρ↓|, with the PAW one-centre terms)
E sigma→0 (E₀):  -272435.234005 eV

Our DFT code, spin-polarised r²SCAN+U with U in eV of Pd 4.99, polymorph S894, seeded moments: free atoms (some lines and columns)
Crystal: 63 atoms, lattice volume = 1708.123 Å³
Starting moments: Σ|m| = 4 μB on 2 of 63 sites
SCF iter   1: F=-271346.508573 eV  dr2=1.19e3  M=7.646 μB ∫|m|=8.235 μB
SCF iter   2: F=-272373.920502 eV  dr2=9.37e1  M=1.342 μB ∫|m|=1.841 μB
SCF iter  32: F=-272434.586416 eV  dr2=7.22e-8  M=0.000 μB ∫|m|=0.190 μB
SCF iter  63: F=-272434.586487 eV  dr2=2.82e-8  M=0.000 μB ∫|m|=0.010 μB
SCF converged after 63 iterations
Magnetization: 0.0000 μB (335.0000 up, 335.0000 down)
Absolute magnetization: 0.0100 μB (∫|ρ↑−ρ↓|, with the PAW one-centre terms)
E sigma→0 (E₀):  -272434.586487 eV

Our DFT code, spin-polarised r²SCAN+U with U in eV of Pd 4.99, polymorph S894, seeded moments: nominal charges (some lines and columns)
Crystal: 63 atoms, lattice volume = 1708.123 Å³
Starting moments: Σ|m| = 3.8 μB on 2 of 63 sites
SCF iter   1: dr2=1.14e3  M=3.992 μB ∫|m|=7.236 μB
SCF iter   2: dr2=7.77e1  M=4.000 μB ∫|m|=4.236 μB
SCF iter  46: F=-272434.582546 eV  dr2=8.85e-5  M=0.000 μB ∫|m|=0.746 μB
SCF iter  90: F=-272434.586487 eV  dr2=4.69e-9  M=0.000 μB ∫|m|=0.029 μB
SCF converged after 90 iterations
Magnetization: 0.0000 μB (335.0000 up, 335.0000 down)
Absolute magnetization: 0.0288 μB (∫|ρ↑−ρ↓|, with the PAW one-centre terms)
E sigma→0 (E₀):  -272434.586487 eV

Our DFT code, spin-polarised r²SCAN+U with U in eV of Pd 4.99, polymorph S894, a start without moments: last state (some lines and columns)
Crystal: 63 atoms, lattice volume = 1708.123 Å³
SCF iter   1: dr2=1.16e2  M=0.000 μB ∫|m|=0.000 μB
SCF iter   2: dr2=3.77e1  M=0.000 μB ∫|m|=0.000 μB
SCF iter   8: dr2=5.63e-2  M=0.000 μB ∫|m|=0.000 μB
SCF iter  14: F=-272434.586466 eV  dr2=5.81e-5  M=0.000 μB ∫|m|=0.000 μB
SCF converged after 14 iterations
Magnetization: 0.0000 μB (335.0000 up, 335.0000 down)
Absolute magnetization: 0.0000 μB (∫|ρ↑−ρ↓|)
E sigma→0 (E₀):  -272434.586466 eV
